# Vibrations at the zone centre, in DFT: GeRh8Au3, polymorph F2-3 (part 1 of 3)

GeRh8Au3 is treated as an alloy, with no charges.

## The relaxed cell

Frequencies are curvatures of the energy at its minimum, and a low one moves a lot with a small error in the structure. So the cell and the atoms were relaxed again with the settings that give the forces: r²SCAN+rVV10 in our DFT code, with projector-augmented waves up to 500 eV and a mesh of 9×9×1 k-points through Γ. All the runs here are without spin polarisation or spin–orbit coupling, so what follows holds for the unpolarised crystal only. Our DFT code's steps follow, between which the energy can also shift slightly as the basis follows the cell. The aim was forces under 0.004 eV/Å and stresses under 0.01 GPa.

| Step | Energy above the lowest (meV/atom) | Largest force component (eV/Å) | Pressure (GPa) |
| --- | --- | --- | --- |
| 1 | 0.103 | 0.0954 | -0.333 |
| 2 | 0.073 | 0.1460 | 0.145 |
| 3 | 0.001 | 0.0092 | 0.011 |
| 4 | 0.000 | 0.0012 | 0.000 |

The volume went from 14.575 to 14.553 Å³ per atom. The total energy at rest is -7924.4475 eV per atom, which compares only with runs of the same build and settings. The space group is P4mm and the point group 4mm. The primitive cell that it returned, averaged over that symmetry, has these vectors, as rows in Å. They fix the Cartesian axes x, y and z of every tensor below:

```
 3.8455   0.0000   0.0019
 0.0000   3.8455   0.0003
-0.0234  -0.0036  47.2353
```

These are also the axes a, b and c to which the modes' labels refer.

| Atom | Fractional coordinates in the primitive cell |
| --- | --- |
| Ge1 | 0.84565 0.17609 0.23538 |
| Ge2 | 0.84565 0.17609 0.30981 |
| Ge3 | 0.84565 0.17609 0.86260 |
| Ge4 | 0.34565 0.67609 0.38936 |
| Rh1 | 0.34565 0.17609 0.42730 |
| Rh2 | 0.34565 0.17609 0.34938 |
| Rh3 | 0.84565 0.17609 0.46711 |
| Rh4 | 0.34565 0.17609 0.27132 |
| Rh5 | 0.84565 0.17609 0.38811 |
| Rh6 | 0.84565 0.17609 0.54615 |
| Rh7 | 0.34565 0.17609 0.66480 |
| Rh8 | 0.84565 0.17609 0.78334 |
| Rh9 | 0.34565 0.17609 0.90004 |
| Rh10 | 0.34565 0.17609 0.58582 |
| Rh11 | 0.84565 0.17609 0.70426 |
| Rh12 | 0.34565 0.17609 0.82321 |
| Rh13 | 0.84565 0.17609 0.62548 |
| Rh14 | 0.34565 0.17609 0.74408 |
| Rh15 | 0.34565 0.17609 0.50658 |
| Rh16 | 0.34565 0.67609 0.31049 |
| Rh17 | 0.84565 0.67609 0.42730 |
| Rh18 | 0.34565 0.67609 0.22866 |
| Rh19 | 0.84565 0.67609 0.34938 |
| Rh20 | 0.34565 0.67609 0.46770 |
| Rh21 | 0.84565 0.67609 0.27132 |
| Rh22 | 0.34565 0.67609 0.54625 |
| Rh23 | 0.84565 0.67609 0.66480 |
| Rh24 | 0.34565 0.67609 0.78311 |
| Rh25 | 0.84565 0.67609 0.90004 |
| Rh26 | 0.84565 0.67609 0.58582 |
| Rh27 | 0.34565 0.67609 0.70456 |
| Rh28 | 0.84565 0.67609 0.82321 |
| Rh29 | 0.34565 0.67609 0.62517 |
| Rh30 | 0.84565 0.67609 0.74408 |
| Rh31 | 0.34565 0.67609 0.86217 |
| Rh32 | 0.84565 0.67609 0.50658 |
| Au1 | 0.34565 0.67609 0.04098 |
| Au2 | 0.84565 0.67609 0.08828 |
| Au3 | 0.34565 0.17609 0.18446 |
| Au4 | 0.34565 0.67609 0.13791 |
| Au5 | 0.84565 0.67609 0.99239 |
| Au6 | 0.84565 0.17609 0.94444 |
| Au7 | 0.84565 0.17609 0.03960 |
| Au8 | 0.84565 0.67609 0.18446 |
| Au9 | 0.34565 0.17609 0.08828 |
| Au10 | 0.84565 0.17609 0.13499 |
| Au11 | 0.34565 0.17609 0.99239 |
| Au12 | 0.34565 0.67609 0.94453 |

On the 9×9×1 k-mesh, r²SCAN+rVV10 gives this structure no gap. The levels are filled as a metal's, with a Gaussian smearing of 0.1 eV, and the frequencies can depend on both that width and the mesh. The response to an electric field wasn't calculated, as that is done here only for gaps above 0.3 eV.

## Displaced cells and force constants

Each atom that symmetry doesn't relate to an earlier one was moved by 0.015 Å, in as many directions as its site's symmetry needs, and in both senses unless symmetry turns one into the other. That takes 72 cells, where there would be 288 without symmetry. Our DFT code returned these energies in eV (at zero smearing) and forces along x, y and z in eV/Å, with the shifts in Å:

```
at rest; energy -380373.478095
Ge1 0.00000 0.00000 -0.00122
Ge2 0.00000 0.00000 0.00035
Ge3 0.00000 0.00000 -0.00014
Ge4 0.00000 0.00000 0.00034
Rh1 0.00000 0.00000 -0.00053
Rh2 0.00000 0.00000 0.00077
Rh3 0.00000 0.00000 -0.00078
Rh4 0.00000 0.00000 0.00005
Rh5 0.00000 0.00000 0.00078
Rh6 0.00000 0.00000 0.00034
Rh7 0.00000 0.00000 -0.00004
Rh8 0.00000 0.00000 -0.00010
Rh9 0.00000 0.00000 -0.00036
Rh10 0.00000 0.00000 -0.00001
Rh11 0.00000 0.00000 0.00020
Rh12 0.00000 0.00000 0.00015
Rh13 0.00000 0.00000 0.00002
Rh14 0.00000 0.00000 0.00027
Rh15 0.00000 0.00000 -0.00001
Rh16 0.00000 0.00000 0.00103
Rh17 0.00000 0.00000 -0.00053
Rh18 0.00000 0.00000 -0.00099
Rh19 0.00000 0.00000 0.00077
Rh20 0.00000 0.00000 -0.00025
Rh21 0.00000 0.00000 0.00005
Rh22 0.00000 0.00000 0.00003
Rh23 0.00000 0.00000 -0.00004
Rh24 0.00000 0.00000 -0.00008
Rh25 0.00000 0.00000 -0.00036
Rh26 0.00000 0.00000 -0.00001
Rh27 0.00000 0.00000 0.00000
Rh28 0.00000 0.00000 0.00015
Rh29 0.00000 0.00000 -0.00025
Rh30 0.00000 0.00000 0.00027
Rh31 0.00000 0.00000 0.00025
Rh32 0.00000 0.00000 -0.00001
Au1 0.00000 0.00000 0.00016
Au2 0.00000 0.00000 0.00000
Au3 0.00000 0.00000 0.00008
Au4 0.00000 0.00000 0.00002
Au5 0.00000 0.00000 -0.00013
Au6 0.00000 0.00000 0.00022
Au7 0.00000 0.00000 -0.00016
Au8 0.00000 0.00000 0.00008
Au9 0.00000 0.00000 0.00000
Au10 0.00000 0.00000 -0.00013
Au11 0.00000 0.00000 -0.00013
Au12 0.00000 0.00000 -0.00015

Ge1 moved by 0.00121 0.00000 0.01495; energy -380373.477217
Ge1 -0.00385 0.00001 -0.11111
Ge2 0.00074 0.00000 0.02128
Ge3 0.00000 0.00000 0.00028
Ge4 0.00001 0.00000 0.00156
Rh1 0.00001 0.00000 -0.00104
Rh2 0.00001 0.00000 -0.00146
Rh3 -0.00001 0.00000 -0.00162
Rh4 0.00381 0.00000 0.03367
Rh5 0.00001 0.00000 0.00360
Rh6 0.00000 0.00000 0.00051
Rh7 0.00000 0.00000 -0.00001
Rh8 0.00000 0.00000 -0.00017
Rh9 0.00001 0.00000 -0.00066
Rh10 0.00000 0.00000 -0.00008
Rh11 0.00000 0.00000 0.00021
Rh12 0.00000 0.00000 -0.00002
Rh13 0.00000 0.00000 0.00003
Rh14 0.00001 0.00000 0.00027
Rh15 -0.00001 0.00000 0.00018
Rh16 0.00019 0.00000 0.01159
Rh17 0.00000 0.00000 -0.00104
Rh18 -0.00009 0.00000 -0.00878
Rh19 -0.00017 0.00000 -0.00146
Rh20 0.00000 0.00000 0.00033
Rh21 -0.00062 0.00000 0.03366
Rh22 0.00000 0.00000 -0.00018
Rh23 0.00000 0.00000 -0.00001
Rh24 0.00000 0.00000 0.00001
Rh25 0.00000 0.00000 -0.00066
Rh26 0.00000 0.00000 -0.00008
Rh27 0.00000 0.00000 -0.00001
Rh28 0.00001 0.00000 -0.00002
Rh29 0.00000 0.00000 -0.00032
Rh30 0.00000 0.00000 0.00027
Rh31 0.00000 0.00000 0.00031
Rh32 0.00001 0.00000 0.00018
Au1 0.00001 0.00000 0.00044
Au2 0.00002 0.00000 0.00034
Au3 0.00029 0.00000 0.00912
Au4 0.00008 0.00000 0.00137
Au5 0.00000 0.00000 -0.00014
Au6 0.00000 0.00000 0.00035
Au7 0.00000 0.00000 -0.00045
Au8 -0.00034 0.00000 0.00912
Au9 -0.00001 0.00000 0.00034
Au10 -0.00009 0.00000 0.00062
Au11 0.00000 0.00000 -0.00014
Au12 0.00000 0.00000 -0.00020

Ge1 moved by -0.00121 0.00000 -0.01495; energy -380373.477344
Ge1 0.00344 -0.00001 0.10512
Ge2 -0.00071 0.00000 -0.02043
Ge3 0.00000 0.00000 -0.00058
Ge4 -0.00001 0.00000 -0.00092
Rh1 -0.00001 0.00000 -0.00002
Rh2 -0.00001 0.00000 0.00311
Rh3 0.00001 0.00000 0.00007
Rh4 -0.00332 0.00000 -0.03189
Rh5 -0.00001 0.00000 -0.00205
Rh6 0.00000 0.00000 0.00017
Rh7 0.00000 0.00000 -0.00008
Rh8 0.00000 0.00000 -0.00003
Rh9 -0.00001 0.00000 -0.00005
Rh10 0.00000 0.00000 0.00005
Rh11 0.00000 0.00000 0.00019
Rh12 0.00000 0.00000 0.00033
Rh13 0.00000 0.00000 0.00000
Rh14 -0.00001 0.00000 0.00028
Rh15 0.00001 0.00000 -0.00021
Rh16 -0.00018 0.00000 -0.00927
Rh17 0.00001 0.00000 -0.00002
Rh18 0.00003 0.00000 0.00693
Rh19 0.00017 0.00000 0.00311
Rh20 0.00000 0.00000 -0.00083
Rh21 0.00058 0.00000 -0.03190
Rh22 0.00000 0.00000 0.00024
Rh23 0.00000 0.00000 -0.00008
Rh24 0.00000 0.00000 -0.00017
Rh25 0.00000 0.00000 -0.00005
Rh26 0.00000 0.00000 0.00005
Rh27 0.00000 0.00000 0.00001
Rh28 0.00000 0.00000 0.00033
Rh29 0.00000 0.00000 -0.00018
Rh30 0.00000 0.00000 0.00028
Rh31 0.00000 0.00000 0.00021
Rh32 -0.00001 0.00000 -0.00021
Au1 -0.00001 0.00000 -0.00012
Au2 -0.00002 0.00000 -0.00036
Au3 -0.00033 0.00000 -0.00912
Au4 -0.00008 0.00000 -0.00146
Au5 0.00000 0.00000 -0.00012
Au6 0.00000 0.00000 0.00009
Au7 0.00000 0.00000 0.00013
Au8 0.00036 0.00000 -0.00912
Au9 0.00001 0.00000 -0.00036
Au10 0.00009 0.00000 -0.00087
Au11 0.00000 0.00000 -0.00012
Au12 0.00000 0.00000 -0.00007

Ge2 moved by 0.00121 0.00000 0.01495; energy -380373.477418
Ge1 0.00071 0.00000 0.01946
Ge2 -0.00557 0.00001 -0.10912
Ge3 0.00000 0.00000 -0.00016
Ge4 0.00017 0.00000 0.00194
Rh1 0.00008 0.00000 0.00040
Rh2 0.00209 0.00000 0.02027
Rh3 -0.00005 0.00000 -0.00454
Rh4 0.00166 0.00000 0.02371
Rh5 0.00044 0.00000 0.01972
Rh6 0.00000 0.00000 0.00135
Rh7 0.00000 0.00000 0.00017
Rh8 0.00000 0.00000 -0.00003
Rh9 0.00000 0.00000 -0.00048
Rh10 0.00000 0.00000 -0.00028
Rh11 -0.00001 0.00000 0.00013
Rh12 0.00000 0.00000 0.00016
Rh13 0.00000 0.00000 -0.00034
Rh14 0.00000 0.00000 0.00034
Rh15 -0.00004 0.00000 0.00040
Rh16 0.00240 0.00000 -0.01613
Rh17 -0.00007 0.00000 0.00040
Rh18 0.00002 0.00000 -0.00144
Rh19 -0.00096 0.00000 0.02026
Rh20 0.00002 0.00000 0.00011
Rh21 -0.00087 0.00000 0.02372
Rh22 0.00000 0.00000 -0.00038
Rh23 -0.00001 0.00000 0.00017
Rh24 -0.00001 0.00000 -0.00027
Rh25 0.00000 0.00000 -0.00048
Rh26 0.00001 0.00000 -0.00028
Rh27 0.00000 0.00000 -0.00014
Rh28 0.00000 0.00000 0.00016
Rh29 0.00000 0.00000 -0.00013
Rh30 0.00000 0.00000 0.00034
Rh31 0.00000 0.00000 0.00036
Rh32 0.00002 0.00000 0.00040
Au1 0.00000 0.00000 0.00008
Au2 0.00000 0.00000 -0.00005
Au3 -0.00003 0.00000 0.00044
Au4 0.00001 0.00000 -0.00033
Au5 0.00000 0.00000 -0.00006
Au6 0.00000 0.00000 0.00020
Au7 0.00000 0.00000 -0.00010
Au8 -0.00003 0.00000 0.00044
Au9 0.00000 0.00000 -0.00005
Au10 -0.00001 0.00000 -0.00011
Au11 0.00000 0.00000 -0.00006
Au12 0.00000 0.00000 -0.00018

Ge2 moved by -0.00121 0.00000 -0.01495; energy -380373.477122
Ge1 -0.00074 0.00000 -0.02225
Ge2 0.00561 -0.00001 0.11049
Ge3 0.00000 0.00000 -0.00012
Ge4 -0.00017 0.00000 -0.00117
Rh1 -0.00008 0.00000 -0.00142
Rh2 -0.00181 0.00000 -0.01761
Rh3 0.00005 0.00000 0.00290
Rh4 -0.00199 0.00000 -0.02496
Rh5 -0.00042 0.00000 -0.01778
Rh6 0.00000 0.00000 -0.00064
Rh7 0.00000 0.00000 -0.00026
Rh8 0.00000 0.00000 -0.00016
Rh9 0.00000 0.00000 -0.00023
Rh10 0.00000 0.00000 0.00025
Rh11 0.00001 0.00000 0.00028
Rh12 0.00000 0.00000 0.00014
Rh13 0.00000 0.00000 0.00035
Rh14 0.00000 0.00000 0.00019
Rh15 0.00004 0.00000 -0.00044
Rh16 -0.00238 0.00000 0.01809
Rh17 0.00006 0.00000 -0.00142
Rh18 -0.00002 0.00000 -0.00069
Rh19 0.00093 0.00000 -0.01761
Rh20 -0.00002 0.00000 -0.00059
Rh21 0.00089 0.00000 -0.02495
Rh22 0.00000 0.00000 0.00043
Rh23 0.00001 0.00000 -0.00026
Rh24 0.00001 0.00000 0.00011
Rh25 0.00000 0.00000 -0.00023
Rh26 -0.00001 0.00000 0.00025
Rh27 0.00000 0.00000 0.00013
Rh28 0.00000 0.00000 0.00014
Rh29 0.00000 0.00000 -0.00035
Rh30 -0.00001 0.00000 0.00019
Rh31 0.00000 0.00000 0.00015
Rh32 -0.00002 0.00000 -0.00044
Au1 0.00000 0.00000 0.00023
Au2 0.00000 0.00000 0.00005
Au3 0.00003 0.00000 -0.00031
Au4 -0.00001 0.00000 0.00037
Au5 0.00000 0.00000 -0.00019
Au6 0.00000 0.00000 0.00024
Au7 0.00000 0.00000 -0.00023
Au8 0.00003 0.00000 -0.00032
Au9 0.00000 0.00000 0.00005
Au10 0.00001 0.00000 -0.00014
Au11 0.00000 0.00000 -0.00019
Au12 0.00000 0.00000 -0.00012

Ge3 moved by 0.00121 0.00000 0.01495; energy -380373.477519
Ge1 0.00000 0.00000 -0.00079
Ge2 0.00000 0.00000 0.00034
Ge3 -0.00596 0.00001 -0.10481
Ge4 0.00000 0.00000 0.00063
Rh1 0.00000 0.00000 -0.00056
Rh2 -0.00001 0.00000 0.00067
Rh3 -0.00001 0.00000 -0.00078
Rh4 0.00000 0.00000 0.00008
Rh5 0.00000 0.00000 0.00068
Rh6 0.00000 0.00000 0.00010
Rh7 -0.00002 0.00000 -0.00001
Rh8 0.00031 0.00000 0.02253
Rh9 0.00320 0.00000 0.03221
Rh10 0.00000 0.00000 -0.00005
Rh11 -0.00003 0.00000 -0.00403
Rh12 0.00154 0.00000 0.01785
Rh13 0.00000 0.00000 0.00130
Rh14 0.00015 0.00000 -0.00036
Rh15 0.00000 0.00000 0.00017
Rh16 0.00000 0.00000 0.00105
Rh17 0.00000 0.00000 -0.00056
Rh18 -0.00002 0.00000 -0.00221
Rh19 0.00000 0.00000 0.00067
Rh20 0.00001 0.00000 -0.00015
Rh21 -0.00001 0.00000 0.00008
Rh22 -0.00002 0.00000 -0.00039
Rh23 0.00000 0.00000 -0.00001
Rh24 0.00010 0.00000 0.00264
Rh25 -0.00115 0.00000 0.03219
Rh26 0.00000 0.00000 -0.00005
Rh27 -0.00004 0.00000 0.00165
Rh28 -0.00094 0.00000 0.01786
Rh29 0.00003 0.00000 -0.00047
Rh30 0.00004 0.00000 -0.00036
Rh31 0.00249 0.00000 -0.02674
Rh32 0.00001 0.00000 0.00017
Au1 -0.00001 0.00000 -0.00037
Au2 -0.00002 0.00000 -0.00015
Au3 0.00000 0.00000 0.00028
Au4 -0.00002 0.00000 -0.00041
Au5 0.00000 0.00000 0.00029
Au6 0.00016 0.00000 0.00765
Au7 0.00001 0.00000 0.00050
Au8 -0.00001 0.00000 0.00028
Au9 0.00002 0.00000 -0.00015
Au10 0.00002 0.00000 0.00030
Au11 0.00004 0.00000 0.00028
Au12 0.00012 0.00000 0.00098

Ge3 moved by -0.00121 0.00000 -0.01495; energy -380373.477105
Ge1 0.00000 0.00000 -0.00164
Ge2 0.00000 0.00000 0.00037
Ge3 0.00589 -0.00001 0.10406
Ge4 0.00000 0.00000 0.00006
Rh1 0.00000 0.00000 -0.00050
Rh2 0.00001 0.00000 0.00088
Rh3 0.00001 0.00000 -0.00077
Rh4 0.00000 0.00000 0.00002
Rh5 0.00000 0.00000 0.00088
Rh6 0.00000 0.00000 0.00059
Rh7 0.00002 0.00000 -0.00008
Rh8 -0.00034 0.00000 -0.02310
Rh9 -0.00281 0.00000 -0.03141
Rh10 0.00000 0.00000 0.00003
Rh11 0.00003 0.00000 0.00448
Rh12 -0.00182 0.00000 -0.01873
Rh13 0.00000 0.00000 -0.00128
Rh14 -0.00015 0.00000 0.00091
Rh15 0.00000 0.00000 -0.00019
Rh16 0.00000 0.00000 0.00100
Rh17 0.00000 0.00000 -0.00050
Rh18 0.00002 0.00000 0.00021
Rh19 0.00000 0.00000 0.00088
Rh20 -0.00001 0.00000 -0.00035
Rh21 0.00001 0.00000 0.00002
Rh22 0.00002 0.00000 0.00045
Rh23 0.00000 0.00000 -0.00008
Rh24 -0.00011 0.00000 -0.00300
Rh25 0.00113 0.00000 -0.03142
Rh26 0.00000 0.00000 0.00003
Rh27 0.00004 0.00000 -0.00164
Rh28 0.00096 0.00000 -0.01872
Rh29 -0.00003 0.00000 -0.00002
Rh30 -0.00004 0.00000 0.00091
Rh31 -0.00252 0.00000 0.02731
Rh32 -0.00001 0.00000 -0.00019
Au1 0.00001 0.00000 0.00068
Au2 0.00002 0.00000 0.00016
Au3 0.00000 0.00000 -0.00012
Au4 0.00002 0.00000 0.00046
Au5 0.00000 0.00000 -0.00051
Au6 -0.00015 0.00000 -0.00701
Au7 -0.00001 0.00000 -0.00081
Au8 0.00001 0.00000 -0.00013
Au9 -0.00002 0.00000 0.00016
Au10 -0.00002 0.00000 -0.00057
Au11 -0.00004 0.00000 -0.00052
Au12 -0.00011 0.00000 -0.00123

Ge4 moved by 0.00121 0.00000 0.01495; energy -380373.477155
Ge1 0.00001 0.00000 0.00002
Ge2 0.00017 0.00000 0.00183
Ge3 0.00000 0.00000 0.00014
Ge4 -0.00602 0.00001 -0.10672
Rh1 -0.00080 0.00000 0.02340
Rh2 -0.00091 0.00000 0.02028
Rh3 0.00009 0.00000 0.00720
Rh4 -0.00005 0.00000 0.00051
Rh5 0.00250 0.00000 -0.02154
Rh6 0.00000 0.00000 0.00111
Rh7 0.00001 0.00000 -0.00018
Rh8 0.00001 0.00000 0.00008
Rh9 0.00000 0.00000 -0.00040
Rh10 -0.00003 0.00000 0.00026
Rh11 -0.00002 0.00000 -0.00001
Rh12 0.00000 0.00000 0.00007
Rh13 0.00002 0.00000 -0.00010
Rh14 0.00001 0.00000 0.00042
Rh15 0.00002 0.00000 -0.00124
Rh16 0.00036 0.00000 0.01633
Rh17 0.00253 0.00000 0.02341
Rh18 0.00000 0.00000 -0.00390
Rh19 0.00156 0.00000 0.02027
Rh20 0.00042 0.00000 0.02183
Rh21 0.00003 0.00000 0.00051
Rh22 -0.00007 0.00000 -0.00333
Rh23 0.00000 0.00000 -0.00018
Rh24 0.00000 0.00000 -0.00016
Rh25 0.00000 0.00000 -0.00040
Rh26 -0.00002 0.00000 0.00026
Rh27 -0.00001 0.00000 -0.00030
Rh28 -0.00002 0.00000 0.00007
Rh29 0.00002 0.00000 0.00071
Rh30 -0.00001 0.00000 0.00042
Rh31 0.00000 0.00000 0.00019
Rh32 0.00018 0.00000 -0.00123
Au1 0.00000 0.00000 0.00010
Au2 0.00000 0.00000 -0.00001
Au3 0.00000 0.00000 0.00031
Au4 0.00000 0.00000 -0.00002
Au5 0.00000 0.00000 -0.00013
Au6 0.00000 0.00000 0.00022
Au7 0.00000 0.00000 -0.00011
Au8 -0.00001 0.00000 0.00031
Au9 0.00000 0.00000 -0.00001
Au10 0.00000 0.00000 0.00002
Au11 0.00000 0.00000 -0.00013
Au12 0.00000 0.00000 -0.00017

Ge4 moved by -0.00121 0.00000 -0.01495; energy -380373.477428
Ge1 -0.00001 0.00000 -0.00246
Ge2 -0.00017 0.00000 -0.00127
Ge3 0.00000 0.00000 -0.00043
Ge4 0.00594 -0.00001 0.10677
Rh1 0.00078 0.00000 -0.02305
Rh2 0.00094 0.00000 -0.01976
Rh3 -0.00008 0.00000 -0.00848
Rh4 0.00005 0.00000 -0.00043
Rh5 -0.00253 0.00000 0.02304
Rh6 0.00000 0.00000 -0.00044
Rh7 0.00000 0.00000 0.00010
Rh8 -0.00001 0.00000 -0.00028
Rh9 0.00000 0.00000 -0.00030
Rh10 0.00003 0.00000 -0.00029
Rh11 0.00001 0.00000 0.00041
Rh12 0.00000 0.00000 0.00023
Rh13 -0.00002 0.00000 0.00014
Rh14 -0.00001 0.00000 0.00012
Rh15 -0.00003 0.00000 0.00118
Rh16 -0.00039 0.00000 -0.01463
Rh17 -0.00216 0.00000 -0.02305
Rh18 0.00000 0.00000 0.00197
Rh19 -0.00182 0.00000 -0.01977
Rh20 -0.00040 0.00000 -0.02207
Rh21 -0.00003 0.00000 -0.00043
Rh22 0.00007 0.00000 0.00342
Rh23 0.00000 0.00000 0.00010
Rh24 0.00000 0.00000 0.00000
Rh25 0.00000 0.00000 -0.00030
Rh26 0.00002 0.00000 -0.00029
Rh27 0.00001 0.00000 0.00029
Rh28 0.00001 0.00000 0.00023
Rh29 -0.00002 0.00000 -0.00121
Rh30 0.00001 0.00000 0.00012
Rh31 0.00000 0.00000 0.00033
Rh32 -0.00018 0.00000 0.00118
Au1 0.00000 0.00000 0.00022
Au2 0.00000 0.00000 0.00002
Au3 0.00000 0.00000 -0.00016
Au4 0.00000 0.00000 0.00007
Au5 0.00000 0.00000 -0.00012
Au6 0.00000 0.00000 0.00023
Au7 0.00000 0.00000 -0.00022
Au8 0.00001 0.00000 -0.00016
Au9 0.00000 0.00000 0.00002
Au10 0.00000 0.00000 -0.00030
Au11 0.00000 0.00000 -0.00013
Au12 0.00000 0.00000 -0.00012

Rh1 moved by 0.00121 0.00121 0.01490; energy -380373.476894
Ge1 0.00001 0.00000 -0.00173
Ge2 0.00008 -0.00007 0.00130
Ge3 0.00000 0.00000 -0.00018
Ge4 -0.00076 0.00215 0.02261
Rh1 -0.01442 -0.01005 -0.16144
Rh2 0.00007 -0.00002 0.00352
Rh3 0.00321 0.00065 0.03437
Rh4 -0.00006 0.00001 -0.00027
Rh5 0.00456 -0.00091 0.05740
Rh6 0.00031 -0.00020 0.00197
Rh7 0.00004 0.00002 0.00124
Rh8 -0.00005 0.00002 -0.00038
Rh9 -0.00001 0.00000 -0.00026
Rh10 -0.00011 0.00010 -0.00183
Rh11 -0.00001 0.00006 0.00010
Rh12 0.00000 0.00000 0.00073
Rh13 -0.00003 -0.00005 -0.00099
Rh14 -0.00006 -0.00004 -0.00042
Rh15 0.00024 -0.00016 0.00945
Rh16 -0.00010 -0.00008 0.00103
Rh17 0.00577 0.00573 -0.00955
Rh18 0.00001 0.00001 -0.00064
Rh19 0.00002 0.00028 -0.00455
Rh20 0.00106 0.00213 0.03360
Rh21 0.00005 0.00002 0.00093
Rh22 -0.00005 0.00031 0.00158
Rh23 -0.00003 -0.00003 -0.00016
Rh24 0.00000 0.00000 -0.00005
Rh25 0.00000 0.00000 -0.00061
Rh26 0.00002 0.00013 0.00069
Rh27 0.00007 0.00001 0.00070
Rh28 0.00005 0.00001 0.00008
Rh29 -0.00002 -0.00005 -0.00134
Rh30 0.00002 -0.00001 0.00038
Rh31 0.00001 0.00000 0.00016
Rh32 0.00009 0.00003 0.01277
Au1 0.00000 0.00000 0.00017
Au2 0.00000 0.00000 -0.00001
Au3 0.00000 0.00000 0.00005
Au4 0.00000 0.00000 0.00003
Au5 0.00000 0.00000 -0.00014
Au6 0.00000 0.00000 0.00022
Au7 0.00000 0.00000 -0.00015
Au8 0.00001 0.00000 -0.00002
Au9 0.00000 0.00000 0.00001
Au10 0.00000 0.00000 -0.00009
Au11 0.00000 0.00000 -0.00010
Au12 0.00000 0.00000 -0.00020

Rh1 moved by -0.00121 -0.00121 -0.01490; energy -380373.476858
Ge1 -0.00001 0.00001 -0.00071
Ge2 -0.00008 0.00007 -0.00050
Ge3 0.00000 0.00000 -0.00012
Ge4 0.00082 -0.00255 -0.02371
Rh1 0.01454 0.01006 0.15961
Rh2 -0.00012 0.00001 -0.00222
Rh3 -0.00278 -0.00068 -0.03353
Rh4 0.00006 -0.00001 0.00036
Rh5 -0.00518 0.00101 -0.05817
Rh6 -0.00029 0.00020 -0.00138
Rh7 -0.00004 -0.00002 -0.00130
Rh8 0.00005 -0.00002 0.00017
Rh9 0.00001 0.00000 -0.00045
Rh10 0.00010 -0.00010 0.00183
Rh11 0.00001 -0.00005 0.00031
Rh12 0.00000 0.00000 -0.00044
Rh13 0.00003 0.00005 0.00102
Rh14 0.00006 0.00004 0.00094
Rh15 -0.00021 0.00018 -0.00891
Rh16 0.00011 0.00008 0.00095
Rh17 -0.00580 -0.00582 0.00847
Rh18 -0.00001 -0.00001 -0.00133
Rh19 -0.00001 -0.00026 0.00630
Rh20 -0.00106 -0.00183 -0.03229
Rh21 -0.00006 -0.00002 -0.00085
Rh22 0.00005 -0.00029 -0.00158
Rh23 0.00003 0.00003 0.00012
Rh24 0.00000 0.00000 -0.00009
Rh25 0.00000 0.00000 -0.00010
Rh26 -0.00002 -0.00013 -0.00068
Rh27 -0.00007 -0.00001 -0.00076
Rh28 -0.00004 -0.00001 0.00020
Rh29 0.00002 0.00004 0.00077
Rh30 -0.00002 0.00001 0.00018
Rh31 -0.00001 0.00000 0.00038
Rh32 -0.00005 0.00001 -0.01248
Au1 0.00000 0.00000 0.00014
Au2 0.00000 0.00000 0.00001
Au3 0.00000 0.00000 0.00010
Au4 0.00000 0.00000 0.00002
Au5 0.00000 0.00000 -0.00011
Au6 0.00000 0.00000 0.00023
Au7 0.00000 0.00000 -0.00017
Au8 -0.00001 0.00000 0.00018
Au9 0.00000 0.00000 -0.00001
Au10 0.00000 0.00000 -0.00017
Au11 0.00000 0.00000 -0.00015
Au12 0.00000 0.00000 -0.00009

Rh2 moved by 0.00121 0.00121 0.01490; energy -380373.477024
Ge1 0.00001 -0.00017 -0.00343
Ge2 0.00179 -0.00091 0.01869
Ge3 -0.00001 0.00000 -0.00025
Ge4 -0.00094 0.00184 0.02079
Rh1 0.00011 -0.00002 0.00256
Rh2 -0.01387 -0.01332 -0.13165
Rh3 0.00043 -0.00007 0.00452
Rh4 0.00032 0.00059 0.00460
Rh5 0.00463 -0.00030 0.05697
Rh6 -0.00007 0.00002 -0.00130
Rh7 0.00001 0.00002 -0.00041
Rh8 0.00000 -0.00001 -0.00027
Rh9 0.00001 0.00000 -0.00033
Rh10 0.00006 -0.00002 0.00085
Rh11 0.00000 0.00001 0.00021
Rh12 0.00000 0.00000 0.00018
Rh13 0.00001 0.00000 0.00053
Rh14 -0.00002 -0.00002 0.00042
Rh15 -0.00005 -0.00005 -0.00063
Rh16 -0.00029 0.00398 0.05660
Rh17 0.00027 0.00000 -0.00603
Rh18 -0.00013 0.00047 0.00427
Rh19 0.00811 0.00815 -0.01977
Rh20 -0.00020 0.00004 -0.00125
Rh21 -0.00019 -0.00029 -0.00617
Rh22 0.00005 0.00000 0.00062
Rh23 -0.00003 -0.00001 -0.00002
Rh24 0.00000 0.00002 -0.00007
Rh25 0.00000 0.00000 -0.00032
Rh26 -0.00001 -0.00001 -0.00019
Rh27 0.00000 0.00000 0.00000
Rh28 0.00001 0.00000 0.00016
Rh29 -0.00002 0.00002 -0.00065
Rh30 0.00003 0.00000 0.00032
Rh31 0.00000 0.00000 0.00040
Rh32 0.00000 0.00000 0.00004
Au1 0.00000 0.00000 0.00026
Au2 0.00000 0.00000 -0.00008
Au3 0.00002 0.00006 0.00081
Au4 0.00000 0.00000 0.00009
Au5 0.00000 0.00000 -0.00023
Au6 0.00000 0.00000 0.00023
Au7 0.00000 0.00000 -0.00017
Au8 -0.00003 -0.00001 -0.00038
Au9 0.00000 0.00000 0.00002
Au10 0.00000 0.00000 -0.00037
Au11 0.00000 0.00000 -0.00011
Au12 0.00000 0.00000 -0.00009

Rh2 moved by -0.00121 -0.00121 -0.01490; energy -380373.477143
Ge1 -0.00001 0.00017 0.00112
Ge2 -0.00209 0.00095 -0.01907
Ge3 0.00001 0.00000 -0.00004
Ge4 0.00090 -0.00155 -0.01913
Rh1 -0.00008 0.00001 -0.00318
Rh2 0.01350 0.01370 0.13337
Rh3 -0.00042 0.00007 -0.00609
Rh4 -0.00029 -0.00062 -0.00481
Rh5 -0.00397 0.00025 -0.05298
Rh6 0.00007 -0.00002 0.00204
Rh7 -0.00001 -0.00002 0.00034
Rh8 0.00000 0.00001 0.00008
Rh9 -0.00001 0.00000 -0.00038
Rh10 -0.00005 0.00002 -0.00082
Rh11 0.00000 -0.00001 0.00021
Rh12 0.00000 0.00000 0.00012
Rh13 -0.00001 0.00000 -0.00053
Rh14 0.00001 0.00002 0.00011
Rh15 0.00003 0.00005 0.00045
Rh16 0.00035 -0.00463 -0.05728
Rh17 -0.00028 -0.00002 0.00482
Rh18 0.00013 -0.00049 -0.00630
Rh19 -0.00816 -0.00811 0.02140
Rh20 0.00020 -0.00004 0.00071
Rh21 0.00020 0.00032 0.00648
Rh22 -0.00005 0.00000 -0.00056
Rh23 0.00002 0.00001 -0.00009
Rh24 0.00000 -0.00002 -0.00010
Rh25 0.00000 0.00000 -0.00038
Rh26 0.00001 0.00001 0.00013
Rh27 0.00000 0.00000 -0.00001
Rh28 -0.00001 0.00000 0.00013
Rh29 0.00002 -0.00002 0.00016
Rh30 -0.00003 0.00000 0.00023
Rh31 0.00000 0.00000 0.00012
Rh32 0.00001 0.00000 -0.00001
Au1 0.00000 0.00000 0.00005
Au2 0.00000 0.00000 0.00008
Au3 -0.00002 -0.00006 -0.00061
Au4 0.00000 0.00000 -0.00003
Au5 0.00000 0.00000 -0.00003
Au6 0.00000 0.00000 0.00021
Au7 0.00000 0.00000 -0.00015
Au8 0.00003 0.00001 0.00052
Au9 0.00000 0.00000 -0.00002
Au10 0.00000 0.00000 0.00009
Au11 0.00000 0.00000 -0.00014
Au12 0.00000 0.00000 -0.00021

Rh3 moved by 0.00121 0.00000 0.01495; energy -380373.476611
Ge1 -0.00001 0.00000 -0.00209
Ge2 -0.00005 0.00000 -0.00339
Ge3 -0.00001 0.00000 -0.00016
Ge4 0.00007 0.00000 0.00798
Rh1 0.00280 0.00000 0.03230
Rh2 0.00042 0.00000 0.00612
Rh3 -0.01281 0.00002 -0.20061
Rh4 0.00003 0.00000 0.00026
Rh5 -0.00016 0.00000 0.01969
Rh6 -0.00008 0.00000 0.01276
Rh7 -0.00009 0.00000 -0.00100
Rh8 -0.00001 0.00000 -0.00032
Rh9 0.00001 0.00000 -0.00045
Rh10 0.00030 0.00000 0.00073
Rh11 -0.00004 0.00000 0.00197
Rh12 -0.00002 0.00000 0.00011
Rh13 0.00000 0.00000 -0.00080
Rh14 -0.00001 0.00000 0.00047
Rh15 0.00332 0.00000 0.03961
Rh16 -0.00001 0.00000 -0.00041
Rh17 0.00067 0.00000 0.03231
Rh18 -0.00001 0.00000 -0.00005
Rh19 -0.00007 0.00000 0.00612
Rh20 0.00477 0.00000 -0.00053
Rh21 0.00003 0.00000 0.00026
Rh22 0.00017 0.00000 0.01026
Rh23 0.00002 0.00000 -0.00100
Rh24 0.00000 0.00000 -0.00016
Rh25 0.00001 0.00000 -0.00045
Rh26 -0.00007 0.00000 0.00073
Rh27 0.00003 0.00000 -0.00055
Rh28 0.00001 0.00000 0.00011
Rh29 0.00002 0.00000 0.00010
Rh30 0.00005 0.00000 0.00047
Rh31 0.00000 0.00000 0.00048
Rh32 0.00071 0.00000 0.03959
Au1 0.00000 0.00000 0.00014
Au2 0.00000 0.00000 0.00001
Au3 0.00000 0.00000 0.00000
Au4 0.00000 0.00000 0.00000
Au5 0.00000 0.00000 -0.00010
Au6 0.00000 0.00000 0.00011
Au7 0.00000 0.00000 -0.00017
Au8 0.00001 0.00000 0.00000
Au9 0.00000 0.00000 0.00001
Au10 0.00000 0.00000 -0.00023
Au11 0.00000 0.00000 -0.00010
Au12 0.00000 0.00000 -0.00016

Rh3 moved by -0.00121 0.00000 -0.01495; energy -380373.476566
Ge1 0.00001 0.00000 -0.00039
Ge2 0.00005 0.00000 0.00405
Ge3 0.00001 0.00000 -0.00014
Ge4 -0.00009 0.00000 -0.00770
Rh1 -0.00322 0.00000 -0.03581
Rh2 -0.00043 0.00000 -0.00454
Rh3 0.01281 -0.00002 0.19972
Rh4 -0.00004 0.00000 -0.00013
Rh5 0.00011 0.00000 -0.01816
Rh6 0.00011 0.00000 -0.01179
Rh7 0.00009 0.00000 0.00095
Rh8 0.00001 0.00000 0.00016
Rh9 -0.00001 0.00000 -0.00026
Rh10 -0.00028 0.00000 -0.00077
Rh11 0.00004 0.00000 -0.00155
Rh12 0.00001 0.00000 0.00018
Rh13 0.00000 0.00000 0.00076
Rh14 0.00001 0.00000 0.00006
Rh15 -0.00289 0.00000 -0.03755
Rh16 0.00001 0.00000 0.00242
Rh17 -0.00064 0.00000 -0.03580
Rh18 0.00001 0.00000 -0.00190
Rh19 0.00007 0.00000 -0.00453
Rh20 -0.00478 0.00000 0.00000
Rh21 -0.00003 0.00000 -0.00013
Rh22 -0.00015 0.00000 -0.00987
Rh23 -0.00003 0.00000 0.00095
Rh24 0.00000 0.00000 0.00002
Rh25 -0.00001 0.00000 -0.00026
Rh26 0.00007 0.00000 -0.00077
Rh27 -0.00003 0.00000 0.00045
Rh28 -0.00001 0.00000 0.00018
Rh29 -0.00002 0.00000 -0.00059
Rh30 -0.00005 0.00000 0.00006
Rh31 0.00000 0.00000 0.00004
Rh32 -0.00074 0.00000 -0.03756
Au1 0.00000 0.00000 0.00017
Au2 0.00000 0.00000 -0.00001
Au3 0.00000 0.00000 0.00016
Au4 0.00000 0.00000 0.00004
Au5 0.00000 0.00000 -0.00015
Au6 0.00000 0.00000 0.00035
Au7 0.00000 0.00000 -0.00016
Au8 -0.00001 0.00000 0.00016
Au9 0.00000 0.00000 -0.00001
Au10 0.00000 0.00000 -0.00003
Au11 0.00000 0.00000 -0.00015
Au12 0.00000 0.00000 -0.00014

Rh4 moved by 0.00121 0.00121 0.01490; energy -380373.476956
Ge1 0.00328 -0.00056 0.03051
Ge2 0.00200 -0.00089 0.02536
Ge3 0.00000 0.00000 -0.00010
Ge4 -0.00005 0.00002 0.00072
Rh1 -0.00006 0.00001 -0.00084
Rh2 0.00030 0.00063 0.00562
Rh3 0.00004 0.00003 -0.00059
Rh4 -0.01257 -0.01716 -0.14763
Rh5 -0.00009 -0.00017 0.00101
Rh6 -0.00001 -0.00001 0.00034
Rh7 0.00000 0.00000 0.00000
Rh8 0.00001 -0.00001 0.00000
Rh9 0.00000 0.00001 -0.00036
Rh10 0.00002 0.00000 -0.00018
Rh11 -0.00001 0.00000 0.00022
Rh12 0.00001 0.00000 0.00022
Rh13 0.00001 0.00000 -0.00002
Rh14 0.00000 0.00000 0.00035
Rh15 0.00001 0.00000 0.00013
Rh16 -0.00077 0.00601 0.06346
Rh17 0.00002 0.00006 0.00037
Rh18 -0.00102 0.00319 0.03498
Rh19 -0.00031 -0.00020 -0.00562
Rh20 -0.00002 0.00000 -0.00040
Rh21 0.00897 0.00894 -0.00851
Rh22 0.00000 0.00001 0.00016
Rh23 0.00000 0.00000 -0.00009
Rh24 -0.00001 0.00001 -0.00008
Rh25 0.00000 0.00001 -0.00018
Rh26 0.00000 -0.00001 0.00014
Rh27 0.00000 0.00000 -0.00008
Rh28 -0.00001 0.00000 -0.00002
Rh29 -0.00002 0.00000 -0.00021
Rh30 0.00001 0.00000 0.00024
Rh31 0.00000 0.00000 0.00009
Rh32 -0.00001 0.00000 -0.00041
Au1 -0.00001 0.00001 0.00015
Au2 -0.00001 -0.00001 0.00001
Au3 0.00023 0.00006 -0.00030
Au4 -0.00002 0.00004 0.00054
Au5 0.00000 0.00000 -0.00008
Au6 0.00000 0.00000 0.00024
Au7 0.00001 -0.00001 -0.00018
Au8 0.00005 -0.00002 0.00058
Au9 0.00001 0.00001 0.00013
Au10 0.00002 -0.00001 0.00076
Au11 0.00000 0.00000 -0.00022
Au12 0.00000 0.00000 -0.00022

Rh4 moved by -0.00121 -0.00121 -0.01490; energy -380373.476990
Ge1 -0.00383 0.00061 -0.03486
Ge2 -0.00164 0.00085 -0.02316
Ge3 0.00000 0.00000 -0.00017
Ge4 0.00005 -0.00003 -0.00022
Rh1 0.00006 -0.00001 -0.00021
Rh2 -0.00031 -0.00059 -0.00380
Rh3 -0.00003 -0.00003 -0.00098
Rh4 0.01271 0.01696 0.14744
Rh5 0.00008 0.00016 0.00065
Rh6 0.00001 0.00001 0.00034
Rh7 0.00000 0.00000 -0.00010
Rh8 -0.00001 0.00001 -0.00019
Rh9 0.00000 -0.00001 -0.00034
Rh10 -0.00002 0.00000 0.00015
Rh11 0.00001 0.00000 0.00018
Rh12 -0.00001 0.00000 0.00008
Rh13 -0.00001 0.00000 0.00007
Rh14 0.00000 0.00000 0.00018
Rh15 -0.00001 0.00000 -0.00014
Rh16 0.00074 -0.00535 -0.05869
Rh17 -0.00002 -0.00006 -0.00140
Rh18 0.00112 -0.00361 -0.03909
Rh19 0.00029 0.00019 0.00704
Rh20 0.00002 0.00000 -0.00010
Rh21 -0.00895 -0.00898 0.00854
Rh22 0.00000 -0.00001 -0.00012
Rh23 0.00000 0.00000 -0.00001
Rh24 0.00001 -0.00001 -0.00009
Rh25 0.00000 -0.00001 -0.00053
Rh26 0.00000 0.00001 -0.00017
Rh27 0.00000 0.00000 0.00009
Rh28 0.00001 0.00000 0.00031
Rh29 0.00001 0.00000 -0.00029
Rh30 -0.00001 0.00000 0.00030
Rh31 0.00000 0.00000 0.00042
Rh32 0.00001 0.00000 0.00039
Au1 0.00001 -0.00001 0.00016
Au2 0.00001 0.00001 0.00000
Au3 -0.00022 -0.00008 0.00046
Au4 0.00001 -0.00005 -0.00053
Au5 0.00000 0.00000 -0.00019
Au6 0.00000 0.00000 0.00020
Au7 -0.00001 0.00001 -0.00014
Au8 -0.00005 0.00002 -0.00028
Au9 -0.00001 -0.00001 -0.00011
Au10 -0.00002 0.00001 -0.00101
Au11 0.00000 0.00000 -0.00004
Au12 0.00000 0.00000 -0.00009

Rh5 moved by 0.00121 0.00000 0.01495; energy -380373.476256
Ge1 0.00001 0.00000 0.00160
Ge2 0.00041 0.00000 0.01899
Ge3 0.00000 0.00000 -0.00025
Ge4 0.00253 0.00000 -0.02191
Rh1 0.00515 0.00000 0.05857
Rh2 0.00403 0.00000 0.05490
Rh3 -0.00012 0.00000 0.01822
Rh4 -0.00008 0.00000 0.00017
Rh5 -0.01145 0.00002 -0.26826
Rh6 0.00008 0.00000 -0.00118
Rh7 0.00001 0.00000 0.00006
Rh8 0.00000 0.00000 0.00017
Rh9 0.00000 0.00000 -0.00016
Rh10 -0.00004 0.00000 -0.00071
Rh11 -0.00001 0.00000 0.00035
Rh12 0.00001 0.00000 -0.00001
Rh13 -0.00002 0.00000 0.00028
Rh14 0.00002 0.00000 0.00032
Rh15 0.00026 0.00000 -0.00050
Rh16 0.00036 0.00000 0.02162
Rh17 -0.00103 0.00000 0.05855
Rh18 -0.00001 0.00000 -0.00366
Rh19 -0.00025 0.00000 0.05492
Rh20 0.00031 0.00000 0.00834
Rh21 -0.00016 0.00000 0.00017
Rh22 0.00003 0.00000 0.00093
Rh23 0.00002 0.00000 0.00006
Rh24 -0.00001 0.00000 -0.00006
Rh25 0.00000 0.00000 -0.00016
Rh26 0.00000 0.00000 -0.00071
Rh27 -0.00001 0.00000 -0.00076
Rh28 0.00000 0.00000 -0.00001
Rh29 -0.00001 0.00000 0.00068
Rh30 0.00000 0.00000 0.00032
Rh31 0.00000 0.00000 0.00003
Rh32 0.00001 0.00000 -0.00050
Au1 0.00000 0.00000 0.00015
Au2 0.00000 0.00000 0.00002
Au3 -0.00002 0.00000 -0.00005
Au4 0.00000 0.00000 -0.00001
Au5 0.00000 0.00000 -0.00011
Au6 0.00000 0.00000 0.00025
Au7 0.00000 0.00000 -0.00020
Au8 0.00000 0.00000 -0.00005
Au9 0.00000 0.00000 0.00002
Au10 0.00000 0.00000 -0.00020
Au11 0.00000 0.00000 -0.00011
Au12 0.00000 0.00000 -0.00013

Rh5 moved by -0.00121 0.00000 -0.01495; energy -380373.475891
Ge1 -0.00001 0.00000 -0.00405
Ge2 -0.00044 0.00000 -0.01851
Ge3 0.00000 0.00000 -0.00005
Ge4 -0.00251 0.00000 0.02267
Rh1 -0.00462 0.00000 -0.05737
Rh2 -0.00460 0.00000 -0.05541
Rh3 0.00015 0.00000 -0.01963
Rh4 0.00008 0.00000 -0.00018
Rh5 0.01145 -0.00002 0.26972
Rh6 -0.00008 0.00000 0.00202
Rh7 -0.00001 0.00000 -0.00011
Rh8 0.00000 0.00000 -0.00034
Rh9 0.00000 0.00000 -0.00054
Rh10 0.00004 0.00000 0.00067
Rh11 0.00001 0.00000 0.00004
Rh12 -0.00001 0.00000 0.00031
Rh13 0.00002 0.00000 -0.00029
Rh14 -0.00002 0.00000 0.00022
Rh15 -0.00024 0.00000 0.00040
Rh16 -0.00040 0.00000 -0.02006
Rh17 0.00095 0.00000 -0.05739
Rh18 0.00001 0.00000 0.00170
Rh19 0.00034 0.00000 -0.05539
Rh20 -0.00029 0.00000 -0.00835
Rh21 0.00017 0.00000 -0.00018
Rh22 -0.00002 0.00000 -0.00090
Rh23 -0.00002 0.00000 -0.00011
Rh24 0.00001 0.00000 -0.00012
Rh25 -0.00001 0.00000 -0.00054
Rh26 0.00000 0.00000 0.00067
Rh27 0.00001 0.00000 0.00073
Rh28 0.00001 0.00000 0.00031
Rh29 0.00001 0.00000 -0.00117
Rh30 0.00000 0.00000 0.00022
Rh31 0.00000 0.00000 0.00052
Rh32 -0.00001 0.00000 0.00040
Au1 0.00000 0.00000 0.00017
Au2 0.00000 0.00000 -0.00002
Au3 0.00002 0.00000 0.00021
Au4 0.00000 0.00000 0.00006
Au5 0.00000 0.00000 -0.00015
Au6 0.00000 0.00000 0.00020
Au7 0.00000 0.00000 -0.00013
Au8 0.00000 0.00000 0.00020
Au9 0.00000 0.00000 -0.00002
Au10 0.00000 0.00000 -0.00007
Au11 0.00000 0.00000 -0.00015
Au12 0.00000 0.00000 -0.00017

Rh6 moved by 0.00121 0.00000 0.01495; energy -380373.476457
Ge1 0.00000 0.00000 -0.00105
Ge2 0.00000 0.00000 0.00135
Ge3 0.00000 0.00000 -0.00039
Ge4 0.00000 0.00000 0.00112
Rh1 0.00029 0.00000 0.00117
Rh2 -0.00006 0.00000 -0.00089
Rh3 -0.00010 0.00000 0.01133
Rh4 -0.00001 0.00000 0.00005
Rh5 0.00009 0.00000 -0.00082
Rh6 -0.01260 0.00002 -0.20207
Rh7 0.00036 0.00000 0.00060
Rh8 -0.00005 0.00000 0.00069
Rh9 0.00003 0.00000 -0.00045
Rh10 0.00310 0.00000 0.03862
Rh11 0.00005 0.00000 -0.00155
Rh12 0.00001 0.00000 0.00086
Rh13 -0.00020 0.00000 0.01098
Rh14 -0.00005 0.00000 -0.00042
Rh15 0.00287 0.00000 0.03694
Rh16 0.00001 0.00000 0.00128
Rh17 -0.00020 0.00000 0.00117
Rh18 0.00001 0.00000 -0.00132
Rh19 0.00002 0.00000 -0.00089
Rh20 0.00024 0.00000 0.01104
Rh21 -0.00001 0.00000 0.00005
Rh22 0.00418 0.00000 0.00248
Rh23 -0.00012 0.00000 0.00060
Rh24 0.00004 0.00000 -0.00050
Rh25 -0.00003 0.00000 -0.00045
Rh26 0.00090 0.00000 0.03861
Rh27 0.00007 0.00000 0.00094
Rh28 0.00004 0.00000 0.00086
Rh29 0.00026 0.00000 0.01371
Rh30 -0.00007 0.00000 -0.00042
Rh31 -0.00003 0.00000 0.00000
Rh32 0.00097 0.00000 0.03695
Au1 0.00000 0.00000 0.00014
Au2 0.00000 0.00000 0.00002
Au3 0.00000 0.00000 0.00009
Au4 0.00000 0.00000 -0.00002
Au5 0.00000 0.00000 -0.00014
Au6 0.00000 0.00000 0.00023
Au7 0.00000 0.00000 -0.00019
Au8 0.00000 0.00000 0.00008
Au9 0.00000 0.00000 0.00002
Au10 0.00000 0.00000 -0.00008
Au11 0.00000 0.00000 -0.00014
Au12 0.00000 0.00000 -0.00019

Rh6 moved by -0.00121 0.00000 -0.01495; energy -380373.476669
Ge1 0.00000 0.00000 -0.00140
Ge2 0.00000 0.00000 -0.00064
Ge3 0.00000 0.00000 0.00010
Ge4 0.00000 0.00000 -0.00043
Rh1 -0.00031 0.00000 -0.00219
Rh2 0.00007 0.00000 0.00246
Rh3 0.00008 0.00000 -0.01322
Rh4 0.00001 0.00000 0.00005
Rh5 -0.00008 0.00000 0.00238
Rh6 0.01259 -0.00002 0.20281
Rh7 -0.00034 0.00000 -0.00072
Rh8 0.00005 0.00000 -0.00090
Rh9 -0.00003 0.00000 -0.00026
Rh10 -0.00272 0.00000 -0.03615
Rh11 -0.00005 0.00000 0.00196
Rh12 -0.00002 0.00000 -0.00060
Rh13 0.00022 0.00000 -0.01068
Rh14 0.00006 0.00000 0.00098
Rh15 -0.00327 0.00000 -0.03938
Rh16 -0.00001 0.00000 0.00078
Rh17 0.00020 0.00000 -0.00219
Rh18 -0.00001 0.00000 -0.00066
Rh19 -0.00002 0.00000 0.00246
Rh20 -0.00028 0.00000 -0.01184
Rh21 0.00001 0.00000 0.00005
Rh22 -0.00416 0.00000 -0.00247
Rh23 0.00012 0.00000 -0.00072
Rh24 -0.00004 0.00000 0.00037
Rh25 0.00003 0.00000 -0.00026
Rh26 -0.00091 0.00000 -0.03616
Rh27 -0.00007 0.00000 -0.00098
Rh28 -0.00004 0.00000 -0.00060
Rh29 -0.00024 0.00000 -0.01402
Rh30 0.00006 0.00000 0.00098
Rh31 0.00003 0.00000 0.00055
Rh32 -0.00094 0.00000 -0.03937
Au1 0.00000 0.00000 0.00018
Au2 0.00000 0.00000 -0.00002
Au3 0.00000 0.00000 0.00007
Au4 0.00000 0.00000 0.00007
Au5 0.00000 0.00000 -0.00011
Au6 0.00000 0.00000 0.00023
Au7 0.00000 0.00000 -0.00014
Au8 0.00000 0.00000 0.00007
Au9 0.00000 0.00000 -0.00002
Au10 0.00000 0.00000 -0.00018
Au11 0.00000 0.00000 -0.00011
Au12 0.00000 0.00000 -0.00011

Rh7 moved by 0.00121 0.00121 0.01490; energy -380373.476449
Ge1 0.00001 0.00000 -0.00118
Ge2 0.00000 -0.00001 0.00056
Ge3 -0.00002 0.00000 -0.00011
Ge4 0.00000 0.00000 0.00021
Rh1 0.00004 0.00002 0.00073
Rh2 0.00001 0.00002 0.00041
Rh3 -0.00009 0.00002 -0.00176
Rh4 0.00000 0.00000 0.00011
Rh5 0.00001 0.00002 0.00086
Rh6 0.00034 -0.00012 0.00102
Rh7 -0.01281 -0.01236 -0.20100
Rh8 0.00032 -0.00009 -0.00024
Rh9 0.00000 0.00004 0.00042
Rh10 -0.00018 -0.00022 0.01223
Rh11 0.00326 0.00078 0.03811
Rh12 0.00006 -0.00006 -0.00134
Rh13 0.00309 0.00089 0.03834
Rh14 -0.00013 -0.00011 0.01158
Rh15 0.00007 0.00004 -0.00151
Rh16 -0.00001 0.00001 0.00103
Rh17 -0.00004 -0.00004 -0.00066
Rh18 -0.00001 0.00000 -0.00107
Rh19 -0.00001 -0.00002 0.00082
Rh20 -0.00002 -0.00009 -0.00097
Rh21 0.00000 0.00000 0.00002
Rh22 -0.00012 0.00034 0.00092
Rh23 0.00421 0.00421 0.00104
Rh24 -0.00010 0.00032 0.00078
Rh25 -0.00003 0.00002 -0.00065
Rh26 0.00014 0.00019 0.01260
Rh27 0.00085 0.00306 0.03762
Rh28 0.00004 0.00014 0.00048
Rh29 0.00086 0.00290 0.03529
Rh30 0.00020 0.00018 0.01531
Rh31 0.00000 -0.00011 -0.00039
Rh32 0.00005 0.00003 0.00048
Au1 0.00000 0.00000 0.00015
Au2 0.00000 0.00000 -0.00003
Au3 0.00000 0.00000 0.00007
Au4 0.00000 0.00000 0.00002
Au5 0.00000 -0.00001 -0.00018
Au6 0.00000 -0.00001 0.00018
Au7 0.00000 0.00000 -0.00020
Au8 0.00000 0.00000 0.00006
Au9 0.00000 0.00000 0.00005
Au10 0.00000 0.00000 -0.00011
Au11 0.00000 0.00001 -0.00002
Au12 0.00000 0.00001 -0.00006

Rh7 moved by -0.00121 -0.00121 -0.01490; energy -380373.476704
Ge1 0.00000 0.00000 -0.00126
Ge2 0.00000 0.00001 0.00013
Ge3 0.00002 0.00000 -0.00018
Ge4 -0.00001 0.00000 0.00048
Rh1 -0.00004 -0.00002 -0.00181
Rh2 -0.00001 -0.00002 0.00115
Rh3 0.00009 -0.00003 0.00019
Rh4 0.00000 0.00000 0.00000
Rh5 -0.00001 -0.00002 0.00069
Rh6 -0.00036 0.00012 -0.00029
Rh7 0.01282 0.01238 0.20104
Rh8 -0.00031 0.00010 0.00010
Rh9 0.00000 -0.00004 -0.00113
Rh10 0.00016 0.00020 -0.01264
Rh11 -0.00285 -0.00080 -0.03545
Rh12 -0.00006 0.00006 0.00160
Rh13 -0.00351 -0.00087 -0.04066
Rh14 0.00014 0.00012 -0.01088
Rh15 -0.00007 -0.00003 0.00151
Rh16 0.00001 -0.00001 0.00103
Rh17 0.00003 0.00003 -0.00038
Rh18 0.00001 0.00000 -0.00092
Rh19 0.00001 0.00002 0.00075
Rh20 0.00003 0.00010 0.00048
Rh21 0.00000 0.00000 0.00009
Rh22 0.00012 -0.00035 -0.00075
Rh23 -0.00421 -0.00421 -0.00111
Rh24 0.00010 -0.00031 -0.00095
Rh25 0.00003 -0.00002 -0.00006
Rh26 -0.00017 -0.00021 -0.01291
Rh27 -0.00087 -0.00267 -0.03518
Rh28 -0.00004 -0.00014 -0.00019
Rh29 -0.00085 -0.00330 -0.03822
Rh30 -0.00017 -0.00015 -0.01451
Rh31 0.00000 0.00011 0.00093
Rh32 -0.00005 -0.00004 -0.00051
Au1 0.00000 0.00000 0.00016
Au2 0.00000 0.00000 0.00003
Au3 0.00000 0.00000 0.00010
Au4 0.00000 0.00000 0.00003
Au5 0.00000 0.00000 -0.00007
Au6 0.00000 0.00001 0.00027
Au7 0.00000 0.00000 -0.00013
Au8 0.00000 0.00000 0.00010
Au9 0.00000 0.00000 -0.00005
Au10 0.00000 0.00000 -0.00015
Au11 0.00000 -0.00001 -0.00023
Au12 0.00000 -0.00001 -0.00024

Rh8 moved by 0.00121 0.00000 0.01495; energy -380373.476390
Ge1 0.00000 0.00000 -0.00129
Ge2 0.00000 0.00000 0.00040
Ge3 0.00033 0.00000 0.02281
Ge4 0.00001 0.00000 0.00053
Rh1 -0.00005 0.00000 -0.00082
Rh2 0.00000 0.00000 0.00061
Rh3 -0.00001 0.00000 -0.00104
Rh4 0.00001 0.00000 0.00015
Rh5 -0.00001 0.00000 0.00103
Rh6 -0.00005 0.00000 0.00116
Rh7 0.00030 0.00000 -0.00015
Rh8 -0.01302 0.00002 -0.21217
Rh9 -0.00002 0.00000 -0.00202
Rh10 -0.00008 0.00000 -0.00087
Rh11 -0.00011 0.00000 0.01302
Rh12 0.00236 0.00000 0.03653
Rh13 0.00004 0.00000 -0.00109
Rh14 0.00313 0.00000 0.04253
Rh15 -0.00002 0.00000 0.00004
Rh16 0.00001 0.00000 0.00108
Rh17 0.00002 0.00000 -0.00082
Rh18 0.00000 0.00000 -0.00114
Rh19 -0.00001 0.00000 0.00061
Rh20 0.00000 0.00000 0.00037
Rh21 -0.00001 0.00000 0.00015
Rh22 0.00004 0.00000 -0.00006
Rh23 -0.00010 0.00000 -0.00015
Rh24 0.00472 0.00000 -0.00127
Rh25 -0.00020 0.00000 -0.00202
Rh26 -0.00005 0.00000 -0.00087
Rh27 0.00020 0.00000 0.01227
Rh28 0.00109 0.00000 0.03652
Rh29 0.00009 0.00000 0.00095
Rh30 0.00089 0.00000 0.04253
Rh31 0.00044 0.00000 0.01198
Rh32 0.00007 0.00000 0.00004
Au1 0.00000 0.00000 0.00001
Au2 0.00000 0.00000 -0.00009
Au3 0.00000 0.00000 0.00011
Au4 0.00000 0.00000 -0.00012
Au5 0.00000 0.00000 -0.00016
Au6 0.00000 0.00000 0.00157
Au7 0.00000 0.00000 0.00021
Au8 0.00000 0.00000 0.00011
Au9 0.00000 0.00000 -0.00009
Au10 0.00000 0.00000 0.00002
Au11 0.00000 0.00000 -0.00016
Au12 -0.00002 0.00000 -0.00094

Rh8 moved by -0.00121 0.00000 -0.01495; energy -380373.476561
Ge1 0.00001 0.00000 -0.00115
Ge2 0.00000 0.00000 0.00027
Ge3 -0.00031 0.00000 -0.02283
Ge4 -0.00002 0.00000 0.00018
Rh1 0.00005 0.00000 -0.00027
Rh2 0.00000 0.00000 0.00096
Rh3 0.00001 0.00000 -0.00056
Rh4 -0.00001 0.00000 -0.00004
Rh5 0.00000 0.00000 0.00052
Rh6 0.00005 0.00000 -0.00044
Rh7 -0.00033 0.00000 0.00019
Rh8 0.01314 -0.00002 0.21381
Rh9 0.00002 0.00000 0.00141
Rh10 0.00008 0.00000 0.00078
Rh11 0.00010 0.00000 -0.01312
Rh12 -0.00205 0.00000 -0.03419
Rh13 -0.00003 0.00000 0.00122
Rh14 -0.00355 0.00000 -0.04497
Rh15 0.00002 0.00000 -0.00003
Rh16 -0.00001 0.00000 0.00099
Rh17 -0.00002 0.00000 -0.00027
Rh18 0.00000 0.00000 -0.00085
Rh19 0.00001 0.00000 0.00096
Rh20 0.00000 0.00000 -0.00084
Rh21 0.00001 0.00000 -0.00004
Rh22 -0.00004 0.00000 0.00012
Rh23 0.00010 0.00000 0.00019
Rh24 -0.00473 0.00000 0.00093
Rh25 0.00020 0.00000 0.00141
Rh26 0.00004 0.00000 0.00078
Rh27 -0.00023 0.00000 -0.01243
Rh28 -0.00109 0.00000 -0.03420
Rh29 -0.00008 0.00000 -0.00147
Rh30 -0.00087 0.00000 -0.04496
Rh31 -0.00042 0.00000 -0.01133
Rh32 -0.00007 0.00000 -0.00003
Au1 0.00000 0.00000 0.00030
Au2 0.00000 0.00000 0.00009
Au3 0.00000 0.00000 0.00005
Au4 0.00000 0.00000 0.00015
Au5 0.00000 0.00000 -0.00009
Au6 0.00000 0.00000 -0.00110
Au7 0.00000 0.00000 -0.00052
Au8 0.00000 0.00000 0.00005
Au9 0.00000 0.00000 0.00009
Au10 0.00000 0.00000 -0.00029
Au11 0.00000 0.00000 -0.00010
Au12 0.00002 0.00000 0.00066

Rh9 moved by 0.00121 0.00121 0.01490; energy -380373.476749
Ge1 0.00001 0.00000 -0.00152
Ge2 0.00000 0.00000 0.00023
Ge3 0.00279 -0.00108 0.03069
Ge4 0.00000 0.00000 0.00030
Rh1 -0.00001 0.00000 -0.00043
Rh2 0.00001 0.00000 0.00081
Rh3 0.00001 0.00001 -0.00087
Rh4 0.00000 0.00001 0.00004
Rh5 0.00000 0.00000 0.00096
Rh6 0.00003 -0.00003 0.00025
Rh7 0.00000 0.00004 0.00073
Rh8 -0.00002 -0.00020 -0.00186
Rh9 -0.00952 -0.01319 -0.16782
Rh10 -0.00002 0.00001 0.00003
Rh11 0.00004 0.00003 0.00105
Rh12 -0.00016 0.00019 0.00777
Rh13 -0.00002 0.00001 -0.00021
Rh14 -0.00006 -0.00006 -0.00125
Rh15 -0.00001 -0.00002 -0.00001
Rh16 0.00000 0.00000 0.00112
Rh17 0.00000 0.00000 -0.00078
Rh18 0.00005 0.00001 -0.00056
Rh19 0.00000 0.00000 0.00080
Rh20 0.00000 0.00001 -0.00032
Rh21 0.00001 0.00000 0.00023
Rh22 -0.00001 0.00000 0.00009
Rh23 0.00002 -0.00003 -0.00033
Rh24 0.00007 0.00031 0.00325
Rh25 0.00606 0.00606 -0.00450
Rh26 -0.00002 0.00001 -0.00023
Rh27 -0.00002 -0.00004 -0.00132
Rh28 -0.00013 0.00018 -0.00652
Rh29 0.00003 -0.00003 -0.00008
Rh30 0.00002 0.00008 0.00175
Rh31 -0.00078 0.00556 0.06648
Rh32 0.00000 0.00002 0.00027
Au1 0.00002 -0.00001 0.00013
Au2 0.00004 -0.00001 0.00113
Au3 -0.00001 0.00001 -0.00043
Au4 0.00005 0.00001 0.00029
Au5 -0.00005 0.00004 0.00256
Au6 0.00223 -0.00022 0.03643
Au7 -0.00004 0.00001 -0.00044
Au8 0.00004 0.00000 0.00057
Au9 -0.00003 0.00000 -0.00087
Au10 -0.00005 -0.00001 -0.00030
Au11 -0.00012 -0.00014 -0.00112
Au12 -0.00044 0.00247 0.03383

Rh9 moved by -0.00121 -0.00121 -0.01490; energy -380373.476905
Ge1 -0.00001 0.00000 -0.00091
Ge2 0.00000 0.00000 0.00048
Ge3 -0.00320 0.00116 -0.03273
Ge4 0.00000 0.00000 0.00040
Rh1 0.00001 0.00000 -0.00063
Rh2 -0.00001 0.00000 0.00076
Rh3 -0.00001 -0.00001 -0.00068
Rh4 0.00000 -0.00001 0.00006
Rh5 0.00000 -0.00001 0.00058
Rh6 -0.00003 0.00003 0.00044
Rh7 0.00000 -0.00004 -0.00083
Rh8 0.00002 0.00020 0.00155
Rh9 0.00964 0.01370 0.16815
Rh10 0.00002 -0.00001 -0.00006
Rh11 -0.00004 -0.00003 -0.00061
Rh12 0.00017 -0.00022 -0.00769
Rh13 0.00002 -0.00001 0.00025
Rh14 0.00006 0.00007 0.00179
Rh15 0.00000 0.00002 0.00001
Rh16 0.00000 0.00000 0.00093
Rh17 0.00000 0.00000 -0.00027
Rh18 -0.00005 0.00000 -0.00140
Rh19 0.00000 0.00000 0.00074
Rh20 0.00000 -0.00001 -0.00019
Rh21 -0.00001 0.00000 -0.00011
Rh22 0.00001 -0.00001 -0.00008
Rh23 -0.00002 0.00003 0.00025
Rh24 -0.00008 -0.00031 -0.00321
Rh25 -0.00617 -0.00617 0.00363
Rh26 0.00002 -0.00001 0.00021
Rh27 0.00002 0.00004 0.00131
Rh28 0.00015 -0.00017 0.00691
Rh29 -0.00003 0.00003 -0.00043
Rh30 -0.00002 -0.00008 -0.00127
Rh31 0.00087 -0.00629 -0.06849
Rh32 0.00000 -0.00002 -0.00031
Au1 -0.00002 0.00001 0.00018
Au2 -0.00005 0.00000 -0.00113
Au3 0.00001 -0.00001 0.00057
Au4 -0.00005 -0.00001 -0.00022
Au5 0.00004 -0.00004 -0.00281
Au6 -0.00192 0.00019 -0.03432
Au7 0.00004 0.00000 0.00012
Au8 -0.00004 0.00000 -0.00042
Au9 0.00003 -0.00001 0.00088
Au10 0.00005 0.00001 0.00002
Au11 0.00012 0.00013 0.00090
Au12 0.00041 -0.00218 -0.03235

Rh10 moved by 0.00121 0.00121 0.01490; energy -380373.476625
Ge1 0.00000 0.00000 -0.00129
Ge2 0.00000 0.00001 0.00009
Ge3 0.00000 0.00000 -0.00018
Ge4 -0.00003 -0.00002 0.00062
Rh1 -0.00010 0.00010 -0.00237
Rh2 0.00006 -0.00002 0.00162
Rh3 0.00028 -0.00007 0.00001
Rh4 0.00002 0.00000 -0.00011
Rh5 -0.00004 0.00000 0.00008
Rh6 0.00270 0.00092 0.03643
Rh7 -0.00015 -0.00020 0.01258
Rh8 -0.00008 -0.00004 -0.00092
Rh9 -0.00003 0.00001 -0.00031
Rh10 -0.01243 -0.01282 -0.20029
Rh11 0.00034 -0.00010 0.00079
Rh12 0.00003 0.00003 0.00113
Rh13 0.00329 0.00083 0.03761
Rh14 0.00009 0.00009 -0.00078
Rh15 -0.00016 -0.00012 0.01184
Rh16 0.00000 0.00000 0.00098
Rh17 0.00013 0.00002 0.00016
Rh18 -0.00002 -0.00001 -0.00084
Rh19 -0.00001 -0.00001 0.00061
Rh20 -0.00007 0.00028 -0.00033
Rh21 -0.00001 0.00000 0.00021
Rh22 0.00079 0.00273 0.03458
Rh23 0.00021 0.00018 0.01287
Rh24 0.00000 -0.00008 -0.00095
Rh25 0.00001 -0.00002 -0.00058
Rh26 0.00426 0.00426 0.00095
Rh27 -0.00015 0.00038 0.00086
Rh28 0.00000 -0.00003 0.00014
Rh29 0.00087 0.00347 0.04045
Rh30 0.00000 0.00001 0.00042
Rh31 0.00001 0.00003 0.00029
Rh32 0.00018 0.00019 0.01381
Au1 0.00000 0.00000 0.00015
Au2 0.00000 0.00000 0.00000
Au3 0.00000 0.00001 0.00011
Au4 0.00000 0.00000 0.00004
Au5 0.00000 0.00000 -0.00011
Au6 0.00000 0.00000 0.00023
Au7 0.00000 0.00000 -0.00018
Au8 0.00000 -0.00001 0.00001
Au9 0.00000 0.00000 -0.00002
Au10 0.00000 0.00000 -0.00012
Au11 0.00000 0.00000 -0.00015
Au12 0.00001 -0.00001 -0.00016
```
